# Adsorption in HSE06 for F1-1: NaCuAgAuO2

Its self-consistent runs, the preliminary ones and those for corrections included. Energies and band edges depend on the cutoff and k-points, and different programs and functionals share no zero. A gap that is reported also takes in k-points off these meshes
| Program | Functional | Cutoff (eV) | Cell | Å³/atom | k-points | Energy (eV) | Band edges on its mesh (eV) | Pressure (GPa) | Largest force (eV/Å) |
| --- | --- | --- | --- | --- | --- | --- | --- | --- | --- |
| Our DFT code | r2scan+rvv10 | 500 | Na4Ag4Cu4Au4O8 | 13.245 | 12 | −120067.50336 |  | 0.011 | 0.1263 |
| Our DFT code | r2scan+rvv10 | 500 | Na4Ag4Cu4Au4O8 | 13.267 | 40 | −120067.46467 |  | 0.004 | 0.0030 |
| Our DFT code | r2scan+rvv10 | 500 | Na4Ag4Cu4Au4O8 | 13.267 | 83 | −120067.47781 |  | −0.013 | 0.0194 |
| Our DFT code | r2scan+rvv10 | 500 | Na4O8Cu4Ag4Au4 | 22.046 | 28 | −120066.51698 |  | −0.207 | 0.1230 |
| Our DFT code | r2scan+rvv10 | 500 | Na4O8Cu4Ag4Au4 | 22.046 | 28 | −120066.52908 |  | −0.247 | 0.1230 |
| Our DFT code | r2scan+rvv10 | 500 | Na8O16Cu8Ag8Au8H1 | 21.597 | 9 | −240149.69625 |  | −0.023 | 0.3309 |
| Our DFT code | r2scan+rvv10 | 500 | Na8O16Cu8Ag8Au8 | 22.046 | 9 | −240133.07804 |  | −0.279 | 0.1442 |
| Our DFT code | r2scan+rvv10 | 500 | Na8O16Cu8Ag8Au8H1 | 21.597 | 10 | −240149.27391 |  | −0.397 | 0.2346 |
| Our DFT code | r2scan+rvv10 | 500 | Na8O16Cu8Ag8Au8 | 22.046 | 9 | −240133.07507 |  | −0.243 | 0.1442 |
| Our DFT code | r2scan+rvv10 | 500 | Na8O16Cu8Ag8Au8H1 | 21.597 | 9 | −240149.67969 |  | 0.004 | 0.1190 |
| Our DFT code | r2scan+rvv10 | 500 | Na8O16Cu8Ag8Au8 | 22.046 | 9 | −240133.02935 |  | −0.257 | 0.1187 |
| Our DFT code | r2scan+rvv10 | 500 | Na8O16Cu8Ag8Au8H1 | 21.597 | 13 | −240149.25467 |  | −0.294 | 0.1635 |
| Our DFT code | r2scan+rvv10 | 500 | Na8O16Cu8Ag8Au8 | 22.046 | 9 | −240133.02678 |  | −0.221 | 0.1188 |
| Our DFT code | r2scan+rvv10 | 500 | Na8O16Cu8Ag8Au8H1 | 21.597 | 20 | −240149.71143 |  | 0.008 | 0.1128 |
| Our DFT code | r2scan+rvv10 | 500 | Na8O16Cu8Ag8Au8 | 22.046 | 20 | −240133.06120 |  | −0.253 | 0.1125 |
| Our DFT code | r2scan+rvv10 | 500 | Na8O16Cu8Ag8Au8 | 22.046 | 9 | −240133.02951 |  | −0.253 | 0.1187 |
| Our DFT code | r2scan+rvv10 | 500 | H2 | 975.000 | 1 | −31.80139 | −10.7587 0.1264 | 0.000 | 0.0089 |
| Our DFT code | hse06+d4 | 420 | Na8O16Cu8Ag8Au8 | 22.046 | 9 | −239928.42850 |  |  | 0.3021 |
| Our DFT code | hse06+d4 | 420 | Na8O16Cu8Ag8Au8H1 | 21.597 | 9 | −239944.95265 |  |  | 0.3776 |
| Our DFT code | r2scan+rvv10 | 500 | Na8O16Cu8Ag8Au8H1 | 21.597 | 9 | −240149.72649 |  |  | 0.1466 |
| Our DFT code | r2scan+rvv10 | 500 | Na8O16Cu8Ag8Au8H1 | 21.597 | 20 | −240149.71143 |  |  | 0.1128 |
| Our DFT code | r2scan+rvv10 | 500 | Na8O16Cu8Ag8Au8 | 22.046 | 9 | −240133.07804 |  |  | 0.1442 |
| Our DFT code | r2scan+rvv10 | 500 | Na8O16Cu8Ag8Au8 | 22.046 | 20 | −240133.06120 |  |  | 0.1125 |
| Our DFT code | hse06+d4 | 420 | H2 | 975.000 | 1 | −31.79663 | −11.5705 −0.0797 |  | 0.1289 |
